# Phonons of SiS2 in DFT: Ce2CuSi3S9F

Calculated with VASP (r²SCAN+rVV10) and phonopy.

## The displacements

| Run | Atom | Displacement (Å) | Energy above the undisplaced cell (meV) | Restoring force over displacement (eV/Å²) | Electronic steps |
| --- | --- | --- | --- | --- | --- |
| 1 | Si 1 | −0.0088 −0.0145 −0.0105 | 3.45 | 19.142 | 9 |
| 2 | Si 1 | −0.0088 0.0145 −0.0105 | 4.62 | 23.221 | 9 |
| 3 | Si 1 | 0.0048 0.0000 −0.0194 | 3.15 | 17.562 | 9 |
| 4 | S 17 | −0.0088 −0.0145 −0.0105 | 2.18 | 13.144 | 9 |
| 5 | S 17 | −0.0088 0.0145 −0.0105 | 2.09 | 12.284 | 9 |
| 6 | S 17 | 0.0048 0.0000 −0.0194 | 0.99 | 4.512 | 9 |
| 7 | S 33 | −0.0088 −0.0145 −0.0105 | 2.53 | 10.158 | 9 |
| 8 | S 33 | −0.0088 0.0145 −0.0105 | 1.84 | 14.250 | 9 |
| 9 | S 33 | 0.0048 0.0000 −0.0194 | 3.28 | 15.699 | 9 |
| 10 | Si 1 | 0.0088 0.0145 0.0105 | 4.24 | 19.297 | 9 |
| 11 | Si 1 | 0.0088 −0.0145 0.0105 | 4.63 | 23.023 | 9 |
| 12 | Si 1 | −0.0048 0.0000 0.0194 | 4.07 | 18.532 | 9 |
| 13 | S 17 | 0.0088 0.0145 0.0105 | 3.00 | 12.797 | 9 |
| 14 | S 17 | 0.0088 −0.0145 0.0105 | 2.80 | 12.196 | 9 |
| 15 | S 17 | −0.0048 0.0000 0.0194 | 0.80 | 4.460 | 9 |
| 16 | S 33 | 0.0088 0.0145 0.0105 | 1.53 | 10.136 | 9 |
| 17 | S 33 | 0.0088 −0.0145 0.0105 | 3.80 | 13.954 | 9 |
| 18 | S 33 | −0.0048 0.0000 0.0194 | 2.82 | 14.790 | 9 |

## The run that the report quotes

```
DAV:   3    -0.425418323552E+03    0.53632E-02   -0.18305E-01   376   0.801E-01    0.119E+00
DAV:   4    -0.425412532392E+03    0.57912E-02   -0.33781E-02   376   0.393E-01    0.276E-01
DAV:   5    -0.425412662809E+03   -0.13042E-03   -0.34203E-03   440   0.110E-01    0.168E-01
DAV:   6    -0.425412652367E+03    0.10441E-04   -0.36250E-04   416   0.402E-02    0.811E-02
DAV:   7    -0.425412653309E+03   -0.94225E-06   -0.56168E-05   416   0.217E-02    0.231E-02
DAV:   8    -0.425412651354E+03    0.19551E-05   -0.58749E-06   360   0.544E-03    0.102E-02
DAV:   9    -0.425412650324E+03    0.10304E-05   -0.14263E-06   256   0.283E-03
   1 F= -.42541265E+03 E0= -.42541265E+03  d E =-.158808E-18
```

```
  FREE ENERGIE OF THE ION-ELECTRON SYSTEM (eV)
  ---------------------------------------------------
  free  energy   TOTEN  =      -425.41265032 eV

  energy  without entropy=     -425.41265032  energy(sigma->0) =     -425.41265032
 POSITION                                       TOTAL-FORCE (eV/Angst)
 -----------------------------------------------------------------------------------
     -2.06018     -4.97767    -13.49388         0.044443     -0.002601     -0.391247
     -3.46763     -4.97767     -7.85211        -0.001860     -0.007448     -0.006758
     -3.46763      2.85918     -7.85211         0.000607     -0.011813     -0.022566
     -2.05533      2.85918    -13.51329         0.004675     -0.014126     -0.020124
     -2.52547      6.77760    -17.67809        -0.001717     -0.006316      0.020272
     -3.93777      6.77760    -12.01692        -0.002830     -0.021002      0.013205
     -3.93777     -1.05924    -12.01692         0.000942     -0.009501      0.014142
     -2.52547     -1.05924    -17.67809        -0.003954     -0.016472      0.019732
     -4.64392      4.97767     -9.18633        -0.001459      0.010843      0.025132
     -3.23162      4.97767    -14.84750         0.001132      0.014525      0.019587
     -3.23162     -2.85918    -14.84750         0.024297     -0.006360      0.032472
     -4.64392     -2.85918     -9.18633        -0.004523      0.016124      0.021216
     -4.17378     -6.77760     -5.02153        -0.005731      0.026668      0.011709
     -2.76148     -6.77760    -10.68270        -0.024375     -0.038435      0.007370
     -2.76148      1.05924    -10.68270         0.000652      0.010865     -0.018377
     -4.17378      1.05924     -5.02153         0.001514      0.013553     -0.018165
     -1.24541     -3.08966    -14.10258        -0.076910     -0.061888      0.036686
     -2.65771     -3.08966     -8.44141        -0.035789     -0.003861     -0.007693
     -2.65771      4.74718     -8.44141        -0.038230     -0.001830     -0.005749
     -1.24541      4.74718    -14.10258        -0.040160     -0.002414     -0.004474
     -3.33540      0.82876    -17.08880         0.039499     -0.001978      0.004871
     -4.74770      0.82876    -11.42762         0.038270     -0.002577      0.005486
      0.01423      0.82876     -5.73899         0.044571      0.008613      0.006827
      1.42653      0.82876    -11.40016         0.037072     -0.006147      0.000895
     -5.45385      3.08966     -8.59704         0.038653      0.002522      0.004920
     -4.04155      3.08966    -14.25821         0.036464      0.002679      0.005299
     -4.04155     -4.74718    -14.25821         0.042509     -0.001299      0.034227
     -5.45385     -4.74718     -8.59704         0.039471      0.001402      0.003801
     -3.36386     -0.82876     -5.61082        -0.039198      0.002873     -0.004412
     -1.95156     -0.82876    -11.27199        -0.038608      0.003457     -0.005202
     -6.71348     -0.82876    -16.96063        -0.035336      0.013398     -0.002547
     -8.12578     -0.82876    -11.29946        -0.037374      0.002096     -0.006610
     -5.84041      1.10971    -19.91445        -0.069421      0.109922      0.044267
     -7.25271      1.10971    -14.25328        -0.025859      0.051081     -0.011803
     -2.49078      1.10971     -8.56464        -0.030087      0.051367      0.001289
     -1.07848      1.10971    -14.22581        -0.030375      0.051794      0.001475
     -4.91462      5.02814    -11.30439         0.031717      0.055378     -0.003908
     -3.50232      5.02814    -16.96556         0.028771      0.049223      0.000581
     -3.50232     -2.80871    -16.96556         0.028531      0.052806     -0.004105
     -4.91462     -2.80871    -11.30439         0.030040      0.048859      0.000162
     -0.85884     -1.10971     -2.78517         0.030191     -0.052274     -0.002579
      0.55346     -1.10971     -8.44634         0.028809     -0.050626      0.000790
     -4.20847     -1.10971    -14.13498         0.024711     -0.046425      0.000643
     -5.62077     -1.10971     -8.47380         0.030587     -0.052717     -0.002236
     -1.78463     -5.02814    -11.39523         0.004756     -0.029062      0.205392
     -3.19693     -5.02814     -5.73405        -0.029431     -0.050345     -0.006924
     -3.19693      2.80871     -5.73405        -0.029652     -0.051778      0.002113
     -1.78463      2.80871    -11.39523        -0.030006     -0.050754      0.000918
 -----------------------------------------------------------------------------------
    total drift:                               -0.000065     -0.000054     -0.000013
```

## Frequencies at the wave vectors that the supercell holds, in THz

(0.000, 0.500, 0.500): 1.50 1.50 2.15 2.15 2.68 2.68 3.46 3.46 4.13 4.13 4.94 4.94 5.97 5.97 6.22 6.22 7.09 7.09 8.76 8.76 11.03 11.03 12.56 12.56 13.09 13.09 14.38 14.38 15.46 15.46 16.23 16.23 17.25 17.25 18.38 18.38

(0.500, 0.000, 0.500): 1.94 1.94 2.49 2.49 2.83 2.83 3.91 3.91 4.57 4.57 5.13 5.13 5.29 5.29 6.66 6.66 7.05 7.05 7.95 7.95 11.03 11.03 12.44 12.44 13.10 13.10 14.47 14.47 15.81 15.81 16.40 16.40 17.85 17.85 17.89 17.89

(0.500, 0.500, 0.000): 2.11 2.11 2.58 2.58 3.42 3.42 3.59 3.59 3.99 3.99 5.08 5.08 5.63 5.63 6.38 6.38 7.20 7.20 7.90 7.90 11.09 11.09 12.45 12.45 13.07 13.07 14.46 14.46 15.90 15.90 16.59 16.59 17.46 17.46 18.25 18.25

Further known sources of error: the mesh of k-points or wave vectors.
